# Tests for magnetic moments: MnSnOF6

The nominal charges in MnSnOF6 are Mn +4, Sn +4, O -2 and F -1.

Our DFT code, spin-polarised r²SCAN+U with U in eV of Mn 2.72, polymorph S1, seeded moments: free atoms (some lines and columns)
Crystal: 36 atoms, lattice volume = 556.805 Å³
Starting moments: Σ|m| = 15.44 μB on 8 of 36 sites
SCF iter   1: F=-59992.183132 eV  dr2=1.68e3  M=4.031 μB ∫|m|=4.569 μB
SCF iter   2: F=-61326.662342 eV  dr2=1.88e2  M=16.000 μB ∫|m|=16.497 μB
SCF iter   8: F=-61486.835489 eV  dr2=6.27e-2  M=24.000 μB ∫|m|=24.205 μB
SCF iter  15: F=-61486.859754 eV  dr2=1.88e-6  M=24.000 μB ∫|m|=24.199 μB
SCF converged after 15 iterations
Magnetization: 24.0000 μB (166.0000 up, 142.0000 down)
Absolute magnetization: 24.1924 μB (∫|ρ↑−ρ↓|, with the PAW one-centre terms)
E sigma→0 (E₀):  -61486.859754 eV

Our DFT code, spin-polarised r²SCAN+U with U in eV of Mn 2.72, polymorph S1, seeded moments: nominal charges (some lines and columns)
Crystal: 36 atoms, lattice volume = 556.805 Å³
Starting moments: Σ|m| = 14.84 μB on 8 of 36 sites
SCF iter   1: dr2=1.64e3  M=4.356 μB ∫|m|=4.810 μB
SCF iter   2: dr2=2.16e2  M=14.451 μB ∫|m|=14.864 μB
SCF iter   9: dr2=1.10e-2  M=24.000 μB ∫|m|=24.213 μB
SCF iter  17: F=-61486.859751 eV  dr2=1.15e-5  M=24.000 μB ∫|m|=24.199 μB
SCF converged after 17 iterations
Magnetization: 24.0000 μB (166.0000 up, 142.0000 down)
Absolute magnetization: 24.1924 μB (∫|ρ↑−ρ↓|, with the PAW one-centre terms)
E sigma→0 (E₀):  -61486.859751 eV

Our DFT code, spin-polarised r²SCAN+U with U in eV of Mn 2.72, polymorph S1, seeded moments: last state (some lines and columns)
Crystal: 36 atoms, lattice volume = 556.805 Å³
Starting moments: Σ|m| = 21.46 μB on 8 of 36 sites
SCF iter   1: dr2=1.31e3  M=6.902 μB ∫|m|=7.473 μB
SCF iter   2: dr2=3.00e1  M=24.000 μB ∫|m|=24.017 μB
SCF iter   7: dr2=3.81e-2  M=24.000 μB ∫|m|=24.202 μB
SCF iter  13: F=-61486.859752 eV  dr2=6.32e-6  M=24.000 μB ∫|m|=24.199 μB
SCF converged after 13 iterations
Magnetization: 24.0000 μB (166.0000 up, 142.0000 down)
Absolute magnetization: 24.1924 μB (∫|ρ↑−ρ↓|, with the PAW one-centre terms)
E sigma→0 (E₀):  -61486.859752 eV

Our DFT code, spin-polarised r²SCAN+U with U in eV of Mn 2.71, polymorph S4, seeded moments: free atoms (some lines and columns)
Crystal: 36 atoms, lattice volume = 526.696 Å³
Starting moments: Σ|m| = 15.44 μB on 8 of 36 sites
SCF iter   1: F=-60398.814667 eV  dr2=1.25e3  M=7.489 μB ∫|m|=7.726 μB
SCF iter   2: F=-61380.818639 eV  dr2=1.23e2  M=16.000 μB ∫|m|=16.308 μB
SCF iter   7: F=-61486.607916 eV  dr2=5.78e-2  M=24.000 μB ∫|m|=24.197 μB
SCF iter  13: F=-61486.743734 eV  dr2=6.43e-7  M=24.000 μB ∫|m|=24.193 μB
SCF converged after 13 iterations
Magnetization: 24.0000 μB (166.0000 up, 142.0000 down)
Absolute magnetization: 24.1856 μB (∫|ρ↑−ρ↓|, with the PAW one-centre terms)
E sigma→0 (E₀):  -61486.743734 eV

Our DFT code, spin-polarised r²SCAN+U with U in eV of Mn 2.71, polymorph S4, seeded moments: nominal charges (some lines and columns)
Crystal: 36 atoms, lattice volume = 526.696 Å³
Starting moments: Σ|m| = 14.84 μB on 8 of 36 sites
SCF iter   1: dr2=1.22e3  M=8.112 μB ∫|m|=8.294 μB
SCF iter   2: dr2=1.66e2  M=15.000 μB ∫|m|=15.325 μB
SCF iter   9: dr2=1.96e-2  M=24.000 μB ∫|m|=24.205 μB
SCF iter  17: F=-61486.743736 eV  dr2=3.30e-7  M=24.000 μB ∫|m|=24.193 μB
SCF converged after 17 iterations
Magnetization: 24.0000 μB (166.0000 up, 142.0000 down)
Absolute magnetization: 24.1854 μB (∫|ρ↑−ρ↓|, with the PAW one-centre terms)
E sigma→0 (E₀):  -61486.743736 eV

Our DFT code, spin-polarised r²SCAN+U with U in eV of Mn 2.71, polymorph S4, seeded moments: last state (some lines and columns)
Crystal: 36 atoms, lattice volume = 526.696 Å³
Starting moments: Σ|m| = 21.44 μB on 8 of 36 sites
SCF iter   1: dr2=9.25e2  M=12.313 μB ∫|m|=12.400 μB
SCF iter   2: dr2=1.63e1  M=24.000 μB ∫|m|=24.027 μB
SCF iter   7: dr2=6.02e-2  M=24.000 μB ∫|m|=24.199 μB
SCF iter  13: F=-61486.743732 eV  dr2=1.08e-5  M=24.000 μB ∫|m|=24.193 μB
SCF converged after 13 iterations
Magnetization: 24.0000 μB (166.0000 up, 142.0000 down)
Absolute magnetization: 24.1853 μB (∫|ρ↑−ρ↓|, with the PAW one-centre terms)
E sigma→0 (E₀):  -61486.743732 eV

Our DFT code, spin-polarised r²SCAN+U with U in eV of Mn 2.71, polymorph S5, seeded moments: free atoms (some lines and columns)
Crystal: 36 atoms, lattice volume = 528.108 Å³
Starting moments: Σ|m| = 15.44 μB on 8 of 36 sites
SCF iter   1: F=-60393.228804 eV  dr2=1.26e3  M=7.428 μB ∫|m|=7.668 μB
SCF iter   2: F=-61380.652845 eV  dr2=1.24e2  M=16.000 μB ∫|m|=16.309 μB
SCF iter   8: F=-61486.683494 eV  dr2=3.60e-2  M=24.000 μB ∫|m|=24.199 μB
SCF iter  14: F=-61486.696829 eV  dr2=2.87e-6  M=24.000 μB ∫|m|=24.194 μB
SCF converged after 14 iterations
Magnetization: 24.0000 μB (166.0000 up, 142.0000 down)
Absolute magnetization: 24.1863 μB (∫|ρ↑−ρ↓|, with the PAW one-centre terms)
E sigma→0 (E₀):  -61486.696829 eV

Our DFT code, spin-polarised r²SCAN+U with U in eV of Mn 2.71, polymorph S5, seeded moments: nominal charges (some lines and columns)
Crystal: 36 atoms, lattice volume = 528.108 Å³
Starting moments: Σ|m| = 14.84 μB on 8 of 36 sites
SCF iter   1: dr2=1.22e3  M=8.132 μB ∫|m|=8.314 μB
SCF iter   2: dr2=1.66e2  M=15.000 μB ∫|m|=15.327 μB
SCF iter   9: dr2=8.97e-4  M=24.000 μB ∫|m|=24.207 μB
SCF iter  16: F=-61486.696829 eV  dr2=2.84e-6  M=24.000 μB ∫|m|=24.194 μB
SCF converged after 16 iterations
Magnetization: 24.0000 μB (166.0000 up, 142.0000 down)
Absolute magnetization: 24.1864 μB (∫|ρ↑−ρ↓|, with the PAW one-centre terms)
E sigma→0 (E₀):  -61486.696829 eV

Our DFT code, spin-polarised r²SCAN+U with U in eV of Mn 2.71, polymorph S5, seeded moments: last state (some lines and columns)
Crystal: 36 atoms, lattice volume = 528.108 Å³
Starting moments: Σ|m| = 21.44 μB on 8 of 36 sites
SCF iter   1: dr2=9.23e2  M=12.487 μB ∫|m|=12.573 μB
SCF iter   2: dr2=1.64e1  M=24.000 μB ∫|m|=24.031 μB
SCF iter   7: dr2=6.08e-2  M=24.000 μB ∫|m|=24.200 μB
SCF iter  13: F=-61486.696826 eV  dr2=1.11e-5  M=24.000 μB ∫|m|=24.194 μB
SCF converged after 13 iterations
Magnetization: 24.0000 μB (166.0000 up, 142.0000 down)
Absolute magnetization: 24.1863 μB (∫|ρ↑−ρ↓|, with the PAW one-centre terms)
E sigma→0 (E₀):  -61486.696826 eV

Our DFT code, spin-polarised r²SCAN+U with U in eV of Mn 2.68, polymorph S6, seeded moments: free atoms (some lines and columns)
Crystal: 36 atoms, lattice volume = 520.749 Å³
Starting moments: Σ|m| = 15.44 μB on 8 of 36 sites
SCF iter   1: F=-60411.475827 eV  dr2=1.24e3  M=8.072 μB ∫|m|=8.299 μB
SCF iter   2: F=-61382.783728 eV  dr2=1.21e2  M=16.000 μB ∫|m|=16.301 μB
SCF iter   7: F=-61486.547735 eV  dr2=5.51e-2  M=24.000 μB ∫|m|=24.197 μB
SCF iter  13: F=-61486.682931 eV  dr2=6.15e-7  M=24.000 μB ∫|m|=24.192 μB
SCF converged after 13 iterations
Magnetization: 24.0000 μB (166.0000 up, 142.0000 down)
Absolute magnetization: 24.1845 μB (∫|ρ↑−ρ↓|, with the PAW one-centre terms)
E sigma→0 (E₀):  -61486.682931 eV

Our DFT code, spin-polarised r²SCAN+U with U in eV of Mn 2.68, polymorph S6, seeded moments: nominal charges (some lines and columns)
Crystal: 36 atoms, lattice volume = 520.749 Å³
Starting moments: Σ|m| = 14.84 μB on 8 of 36 sites
SCF iter   1: dr2=1.20e3  M=8.669 μB ∫|m|=8.844 μB
SCF iter   2: dr2=1.61e2  M=15.000 μB ∫|m|=15.318 μB
SCF iter   9: dr2=8.36e-4  M=24.000 μB ∫|m|=24.203 μB
SCF iter  16: F=-61486.682933 eV  dr2=2.58e-6  M=24.000 μB ∫|m|=24.191 μB
SCF converged after 16 iterations
Magnetization: 24.0000 μB (166.0000 up, 142.0000 down)
Absolute magnetization: 24.1844 μB (∫|ρ↑−ρ↓|, with the PAW one-centre terms)
E sigma→0 (E₀):  -61486.682933 eV

Our DFT code, spin-polarised r²SCAN+U with U in eV of Mn 2.68, polymorph S6, seeded moments: last state (some lines and columns)
Crystal: 36 atoms, lattice volume = 520.749 Å³
Starting moments: Σ|m| = 21.44 μB on 8 of 36 sites
SCF iter   1: dr2=9.33e2  M=12.364 μB ∫|m|=12.455 μB
SCF iter   2: dr2=1.64e1  M=24.000 μB ∫|m|=24.027 μB
SCF iter   7: dr2=6.03e-2  M=24.000 μB ∫|m|=24.198 μB
SCF iter  13: F=-61486.682929 eV  dr2=1.06e-5  M=24.000 μB ∫|m|=24.191 μB
SCF converged after 13 iterations
Magnetization: 24.0000 μB (166.0000 up, 142.0000 down)
Absolute magnetization: 24.1843 μB (∫|ρ↑−ρ↓|, with the PAW one-centre terms)
E sigma→0 (E₀):  -61486.682929 eV

Our DFT code, spin-polarised r²SCAN+U with U in eV of Mn 2.62, polymorph S62, seeded moments: free atoms (some lines and columns)
Crystal: 36 atoms, lattice volume = 583.717 Å³
Starting moments: Σ|m| = 15.48 μB on 8 of 36 sites
SCF iter   1: F=-60255.663024 eV  dr2=1.41e3  M=4.037 μB ∫|m|=4.819 μB
SCF iter   2: F=-61360.794133 eV  dr2=1.45e2  M=16.004 μB ∫|m|=16.432 μB
SCF iter   8: F=-61486.373230 eV  dr2=3.21e-2  M=24.000 μB ∫|m|=24.208 μB
SCF iter  15: F=-61486.432256 eV  dr2=2.35e-7  M=24.000 μB ∫|m|=24.206 μB
SCF converged after 15 iterations
Magnetization: 24.0000 μB (166.0000 up, 142.0000 down)
Absolute magnetization: 24.2015 μB (∫|ρ↑−ρ↓|, with the PAW one-centre terms)
E sigma→0 (E₀):  -61486.432256 eV

Our DFT code, spin-polarised r²SCAN+U with U in eV of Mn 2.62, polymorph S62, seeded moments: nominal charges (some lines and columns)
Crystal: 36 atoms, lattice volume = 583.717 Å³
Starting moments: Σ|m| = 14.88 μB on 8 of 36 sites
SCF iter   1: dr2=1.38e3  M=4.287 μB ∫|m|=5.062 μB
SCF iter   2: dr2=1.93e2  M=15.037 μB ∫|m|=15.455 μB
SCF iter  10: F=-61486.308720 eV  dr2=9.73e-3  M=24.000 μB ∫|m|=24.217 μB
SCF iter  18: F=-61486.432256 eV  dr2=2.77e-6  M=24.000 μB ∫|m|=24.206 μB
SCF converged after 18 iterations
Magnetization: 24.0000 μB (166.0000 up, 142.0000 down)
Absolute magnetization: 24.2013 μB (∫|ρ↑−ρ↓|, with the PAW one-centre terms)
E sigma→0 (E₀):  -61486.432256 eV

Our DFT code, spin-polarised r²SCAN+U with U in eV of Mn 2.62, polymorph S62, seeded moments: last state (some lines and columns)
Crystal: 36 atoms, lattice volume = 583.717 Å³
Starting moments: Σ|m| = 21.48 μB on 8 of 36 sites
SCF iter   1: dr2=1.08e3  M=9.726 μB ∫|m|=9.996 μB
SCF iter   2: dr2=2.23e1  M=24.000 μB ∫|m|=24.030 μB
SCF iter   8: dr2=4.75e-3  M=24.000 μB ∫|m|=24.207 μB
SCF iter  14: F=-61486.432255 eV  dr2=3.84e-6  M=24.000 μB ∫|m|=24.206 μB
SCF converged after 14 iterations
Magnetization: 24.0000 μB (166.0000 up, 142.0000 down)
Absolute magnetization: 24.2013 μB (∫|ρ↑−ρ↓|, with the PAW one-centre terms)
E sigma→0 (E₀):  -61486.432255 eV

Our DFT code, spin-polarised r²SCAN+U with U in eV of Mn 2.63, polymorph S7, seeded moments: free atoms (some lines and columns)
Crystal: 36 atoms, lattice volume = 538.783 Å³
Starting moments: Σ|m| = 15.44 μB on 8 of 36 sites
SCF iter   1: F=-60372.639315 eV  dr2=1.28e3  M=6.026 μB ∫|m|=6.321 μB
SCF iter   2: F=-61376.059541 eV  dr2=1.29e2  M=16.000 μB ∫|m|=16.307 μB
SCF iter   7: F=-61486.552395 eV  dr2=6.09e-2  M=24.000 μB ∫|m|=24.202 μB
SCF iter  13: F=-61486.689945 eV  dr2=7.05e-7  M=24.000 μB ∫|m|=24.202 μB
SCF converged after 13 iterations
Magnetization: 24.0000 μB (166.0000 up, 142.0000 down)
Absolute magnetization: 24.1933 μB (∫|ρ↑−ρ↓|, with the PAW one-centre terms)
E sigma→0 (E₀):  -61486.689945 eV

Our DFT code, spin-polarised r²SCAN+U with U in eV of Mn 2.63, polymorph S7, seeded moments: nominal charges (some lines and columns)
Crystal: 36 atoms, lattice volume = 538.783 Å³
Starting moments: Σ|m| = 14.84 μB on 8 of 36 sites
SCF iter   1: dr2=1.24e3  M=6.921 μB ∫|m|=7.147 μB
SCF iter   2: dr2=1.76e2  M=15.000 μB ∫|m|=15.326 μB
SCF iter   9: dr2=1.07e-3  M=24.000 μB ∫|m|=24.214 μB
SCF iter  16: F=-61486.689947 eV  dr2=2.77e-6  M=24.000 μB ∫|m|=24.202 μB
SCF converged after 16 iterations
Magnetization: 24.0000 μB (166.0000 up, 142.0000 down)
Absolute magnetization: 24.1932 μB (∫|ρ↑−ρ↓|, with the PAW one-centre terms)
E sigma→0 (E₀):  -61486.689947 eV

Our DFT code, spin-polarised r²SCAN+U with U in eV of Mn 2.63, polymorph S7, seeded moments: last state (some lines and columns)
Crystal: 36 atoms, lattice volume = 538.783 Å³
Starting moments: Σ|m| = 21.48 μB on 8 of 36 sites
SCF iter   1: dr2=9.12e2  M=12.339 μB ∫|m|=12.433 μB
SCF iter   2: dr2=1.62e1  M=24.000 μB ∫|m|=24.026 μB
SCF iter   8: dr2=3.97e-3  M=24.000 μB ∫|m|=24.203 μB
SCF iter  14: F=-61486.689947 eV  dr2=9.31e-7  M=24.000 μB ∫|m|=24.202 μB
SCF converged after 14 iterations
Magnetization: 24.0000 μB (166.0000 up, 142.0000 down)
Absolute magnetization: 24.1931 μB (∫|ρ↑−ρ↓|, with the PAW one-centre terms)
E sigma→0 (E₀):  -61486.689947 eV

Our DFT code, spin-polarised r²SCAN+U with U in eV of Mn 3.42, polymorph S8, seeded moments: free atoms (some lines and columns)
Crystal: 36 atoms, lattice volume = 529.402 Å³
Starting moments: Σ|m| = 15.44 μB on 8 of 36 sites
SCF iter   1: F=-60417.771475 eV  dr2=1.23e3  M=8.324 μB ∫|m|=8.501 μB
SCF iter   2: F=-61384.396554 eV  dr2=1.18e2  M=16.000 μB ∫|m|=16.340 μB
SCF iter   8: F=-61486.354915 eV  dr2=3.33e-2  M=24.000 μB ∫|m|=24.193 μB
SCF iter  14: F=-61486.366109 eV  dr2=3.05e-6  M=24.000 μB ∫|m|=24.187 μB
SCF converged after 14 iterations
Magnetization: 24.0000 μB (166.0000 up, 142.0000 down)
Absolute magnetization: 24.1806 μB (∫|ρ↑−ρ↓|, with the PAW one-centre terms)
E sigma→0 (E₀):  -61486.366109 eV

Our DFT code, spin-polarised r²SCAN+U with U in eV of Mn 3.42, polymorph S8, seeded moments: nominal charges (some lines and columns)
Crystal: 36 atoms, lattice volume = 529.402 Å³
Starting moments: Σ|m| = 14.84 μB on 8 of 36 sites
SCF iter   1: dr2=1.17e3  M=9.415 μB ∫|m|=9.524 μB
SCF iter   2: dr2=1.62e2  M=15.000 μB ∫|m|=15.343 μB
SCF iter   9: dr2=1.10e-3  M=24.000 μB ∫|m|=24.203 μB
SCF iter  16: F=-61486.366106 eV  dr2=9.16e-6  M=24.000 μB ∫|m|=24.188 μB
SCF converged after 16 iterations
Magnetization: 24.0000 μB (166.0000 up, 142.0000 down)
Absolute magnetization: 24.1808 μB (∫|ρ↑−ρ↓|, with the PAW one-centre terms)
E sigma→0 (E₀):  -61486.366106 eV

Our DFT code, spin-polarised r²SCAN+U with U in eV of Mn 3.42, polymorph S8, seeded moments: last state (some lines and columns)
Crystal: 36 atoms, lattice volume = 529.402 Å³
Starting moments: Σ|m| = 21.28 μB on 8 of 36 sites
SCF iter   1: dr2=8.43e2  M=13.395 μB ∫|m|=13.436 μB
SCF iter   2: dr2=1.49e1  M=24.000 μB ∫|m|=24.029 μB
SCF iter   8: dr2=3.83e-3  M=24.000 μB ∫|m|=24.188 μB
SCF iter  15: F=-61486.366110 eV  dr2=1.17e-6  M=24.000 μB ∫|m|=24.187 μB
SCF converged after 15 iterations
Magnetization: 24.0000 μB (166.0000 up, 142.0000 down)
Absolute magnetization: 24.1806 μB (∫|ρ↑−ρ↓|, with the PAW one-centre terms)
E sigma→0 (E₀):  -61486.366110 eV

Our DFT code, spin-polarised r²SCAN+U with U in eV of Mn 2.74, polymorph S9, seeded moments: free atoms (some lines and columns)
Crystal: 36 atoms, lattice volume = 534.255 Å³
Starting moments: Σ|m| = 15.44 μB on 8 of 36 sites
SCF iter   1: F=-60386.453693 eV  dr2=1.27e3  M=7.778 μB ∫|m|=7.999 μB
SCF iter   2: F=-61382.481957 eV  dr2=1.22e2  M=16.000 μB ∫|m|=16.329 μB
SCF iter   8: F=-61486.629501 eV  dr2=3.43e-2  M=24.000 μB ∫|m|=24.197 μB
SCF iter  14: F=-61486.641381 eV  dr2=2.86e-6  M=24.000 μB ∫|m|=24.191 μB
SCF converged after 14 iterations
Magnetization: 24.0000 μB (166.0000 up, 142.0000 down)
Absolute magnetization: 24.1834 μB (∫|ρ↑−ρ↓|, with the PAW one-centre terms)
E sigma→0 (E₀):  -61486.641381 eV

Our DFT code, spin-polarised r²SCAN+U with U in eV of Mn 2.74, polymorph S9, seeded moments: nominal charges (some lines and columns)
Crystal: 36 atoms, lattice volume = 534.255 Å³
Starting moments: Σ|m| = 14.84 μB on 8 of 36 sites
SCF iter   1: dr2=1.23e3  M=8.689 μB ∫|m|=8.847 μB
SCF iter   2: dr2=1.67e2  M=15.000 μB ∫|m|=15.343 μB
SCF iter   9: dr2=4.28e-4  M=24.000 μB ∫|m|=24.205 μB
SCF iter  16: F=-61486.641381 eV  dr2=3.45e-6  M=24.000 μB ∫|m|=24.192 μB
SCF converged after 16 iterations
Magnetization: 24.0000 μB (166.0000 up, 142.0000 down)
Absolute magnetization: 24.1835 μB (∫|ρ↑−ρ↓|, with the PAW one-centre terms)
E sigma→0 (E₀):  -61486.641381 eV

Our DFT code, spin-polarised r²SCAN+U with U in eV of Mn 2.74, polymorph S9, seeded moments: last state (some lines and columns)
Crystal: 36 atoms, lattice volume = 534.255 Å³
Starting moments: Σ|m| = 21.44 μB on 8 of 36 sites
SCF iter   1: dr2=9.08e2  M=12.886 μB ∫|m|=12.958 μB
SCF iter   2: dr2=1.60e1  M=24.000 μB ∫|m|=24.031 μB
SCF iter   7: dr2=6.00e-2  M=24.000 μB ∫|m|=24.198 μB
SCF iter  13: F=-61486.641377 eV  dr2=1.16e-5  M=24.000 μB ∫|m|=24.191 μB
SCF converged after 13 iterations
Magnetization: 24.0000 μB (166.0000 up, 142.0000 down)
Absolute magnetization: 24.1834 μB (∫|ρ↑−ρ↓|, with the PAW one-centre terms)
E sigma→0 (E₀):  -61486.641377 eV

Our DFT code, spin-polarised r²SCAN+U with U in eV of Mn 2.56, polymorph S97, seeded moments: free atoms (some lines and columns)
Crystal: 18 atoms, lattice volume = 290.377 Å³
Starting moments: Σ|m| = 7.73 μB on 4 of 18 sites
SCF iter   1: F=-30164.088358 eV  dr2=6.70e2  M=2.185 μB ∫|m|=2.610 μB
SCF iter   2: F=-30685.821858 eV  dr2=6.65e1  M=8.000 μB ∫|m|=8.192 μB
SCF iter   8: F=-30743.134956 eV  dr2=3.27e-3  M=12.000 μB ∫|m|=12.104 μB
SCF iter  14: F=-30743.142843 eV  dr2=1.57e-7  M=12.000 μB ∫|m|=12.103 μB
SCF converged after 14 iterations
Magnetization: 12.0000 μB (83.0000 up, 71.0000 down)
Absolute magnetization: 12.1011 μB (∫|ρ↑−ρ↓|, with the PAW one-centre terms)
E sigma→0 (E₀):  -30743.142843 eV

Our DFT code, spin-polarised r²SCAN+U with U in eV of Mn 2.56, polymorph S97, seeded moments: nominal charges (some lines and columns)
Crystal: 18 atoms, lattice volume = 290.377 Å³
Starting moments: Σ|m| = 7.43 μB on 4 of 18 sites
SCF iter   1: dr2=6.54e2  M=2.342 μB ∫|m|=2.749 μB
SCF iter   2: dr2=8.87e1  M=7.500 μB ∫|m|=7.689 μB
SCF iter   9: dr2=1.39e-3  M=12.000 μB ∫|m|=12.106 μB
SCF iter  16: F=-30743.142843 eV  dr2=6.55e-7  M=12.000 μB ∫|m|=12.103 μB
SCF converged after 16 iterations
Magnetization: 12.0000 μB (83.0000 up, 71.0000 down)
Absolute magnetization: 12.1011 μB (∫|ρ↑−ρ↓|, with the PAW one-centre terms)
E sigma→0 (E₀):  -30743.142843 eV

Our DFT code, spin-polarised r²SCAN+U with U in eV of Mn 2.56, polymorph S97, seeded moments: last state (some lines and columns)
Crystal: 18 atoms, lattice volume = 290.377 Å³
Starting moments: Σ|m| = 10.74 μB on 4 of 18 sites
SCF iter   1: dr2=5.33e2  M=4.277 μB ∫|m|=4.520 μB
SCF iter   2: dr2=1.12e1  M=12.000 μB ∫|m|=12.009 μB
SCF iter   7: dr2=2.85e-2  M=12.000 μB ∫|m|=12.105 μB
SCF iter  13: F=-30743.142842 eV  dr2=5.56e-6  M=12.000 μB ∫|m|=12.103 μB
SCF converged after 13 iterations
Magnetization: 12.0000 μB (83.0000 up, 71.0000 down)
Absolute magnetization: 12.1010 μB (∫|ρ↑−ρ↓|, with the PAW one-centre terms)
E sigma→0 (E₀):  -30743.142842 eV
